# A search under pressure: Ge2Bi3Sb3F32

DFT here is VASP in r²SCAN+rVV10.

P1 at 2 GPa, as DFT relaxed it:
P1; a 4.566, b 10.446, c 11.713, α 66.4, β 80.5, γ 88.8
Ge 0.248 0.345 0.365
Ge 0.987 0.062 0.269
Bi 0.564 0.367 0.033
Bi 0.490 0.723 0.318
Bi 0.689 0.045 0.603
Sb 0.665 0.631 0.654
Sb 0.606 0.779 0.987
Sb 0.130 0.206 0.817
F 0.782 0.518 0.812
F 0.044 0.634 0.564
F 0.793 0.801 0.664
F 0.388 0.484 0.400
F 0.968 0.438 0.294
F 0.540 0.237 0.430
F 0.017 0.259 0.515
F 0.143 0.190 0.323
F 0.484 0.408 0.211
F 0.303 0.647 0.746
F 0.547 0.759 0.496
F 0.530 0.491 0.611
F 0.757 0.002 0.424
F 0.706 0.660 0.151
F 0.964 0.352 0.698
F 0.251 0.939 0.335
F 0.344 0.336 0.853
F 0.463 0.611 0.980
F 0.814 0.936 0.230
F 0.484 0.889 0.830
F 0.813 0.207 0.948
F 0.710 0.182 0.208
F 0.919 0.076 0.780
F 0.243 0.783 0.090
F 0.009 0.419 0.034
F 0.922 0.669 0.346
F 0.244 0.992 0.601
F 0.299 0.061 0.936
F 0.233 0.144 0.124
F 0.747 0.926 0.019
F 0.448 0.205 0.687
F 0.970 0.755 0.902
Ge has 6 F at 1.72–1.96 Å; Bi has 5 to 7 F at 2.08–2.53 Å; Sb has 6 F at 1.85–1.95 Å.

VASP's OSZICAR for P1 at 2 GPa, and the stress from its OUTCAR, to which the script adds a correction for the finite basis (the Pulay stress):
       N       E                     dE             d eps       ncg     rms          rms(c)
DAV:   1    -0.468246480667E+03   -0.46825E+03   -0.67399E+00 12072   0.388E+01    0.326E+00
DAV:   2    -0.468339278430E+03   -0.92798E-01   -0.26281E+00 12792   0.201E+01    0.204E+00
DAV:   3    -0.468402829110E+03   -0.63551E-01   -0.72614E-01 14080   0.701E+00    0.191E+00
DAV:   4    -0.468416280982E+03   -0.13452E-01   -0.12051E-01 14064   0.257E+00    0.162E+00
DAV:   5    -0.468419244163E+03   -0.29632E-02   -0.33275E-02 12880   0.352E+00    0.196E-01
DAV:   6    -0.468420033984E+03   -0.78982E-03   -0.13180E-02 12552   0.139E+00    0.232E-01
DAV:   7    -0.468420976276E+03   -0.94229E-03   -0.97458E-03 14000   0.518E-01    0.117E-01
DAV:   8    -0.468421108775E+03   -0.13250E-03   -0.16870E-03 11552   0.308E-01    0.990E-02
DAV:   9    -0.468421169350E+03   -0.60575E-04   -0.54674E-04 10680   0.234E-01    0.523E-02
DAV:  10    -0.468421201830E+03   -0.32480E-04   -0.31483E-04  9664   0.147E-01    0.313E-02
DAV:  11    -0.468421213647E+03   -0.11817E-04   -0.10414E-04  8224   0.787E-02
   1 F= -.46842121E+03 E0= -.46842121E+03  d E =-.606180E-42
  in kB      14.09168    14.04573    14.08579     0.06221    -0.03771    -0.04019
  external pressure =       14.07 kB  Pullay stress =        0.00 kB

P2 at 2 GPa, as DFT relaxed it:
P1; a 4.547, b 10.439, c 11.701, α 66.4, β 80.5, γ 88.6
Ge 0.248 0.343 0.367
Ge 0.988 0.060 0.270
Bi 0.562 0.366 0.034
Bi 0.492 0.723 0.317
Bi 0.695 0.043 0.603
Sb 0.666 0.628 0.654
Sb 0.609 0.777 0.987
Sb 0.133 0.204 0.818
F 0.784 0.516 0.813
F 0.046 0.631 0.563
F 0.794 0.798 0.664
F 0.388 0.484 0.400
F 0.965 0.436 0.295
F 0.542 0.235 0.431
F 0.018 0.258 0.517
F 0.141 0.187 0.327
F 0.483 0.405 0.212
F 0.303 0.644 0.746
F 0.548 0.756 0.496
F 0.531 0.488 0.612
F 0.755 0.998 0.425
F 0.705 0.656 0.151
F 0.966 0.350 0.700
F 0.255 0.938 0.336
F 0.347 0.334 0.854
F 0.463 0.609 0.980
F 0.820 0.935 0.229
F 0.487 0.888 0.829
F 0.816 0.204 0.950
F 0.710 0.180 0.209
F 0.922 0.074 0.781
F 0.243 0.783 0.088
F 0.012 0.416 0.035
F 0.927 0.668 0.344
F 0.245 0.990 0.602
F 0.306 0.059 0.937
F 0.237 0.143 0.125
F 0.753 0.922 0.020
F 0.451 0.203 0.687
F 0.972 0.752 0.900
Ge has 6 F at 1.71–1.96 Å; Bi has 5 or 8 F at 2.08–2.55 Å; Sb has 6 F at 1.85–1.95 Å.

VASP's OSZICAR for P2 at 2 GPa, and the stress from its OUTCAR, to which the script adds a correction for the finite basis (the Pulay stress):
       N       E                     dE             d eps       ncg     rms          rms(c)
DAV:   1    -0.468382241679E+03   -0.46838E+03   -0.11457E-03 12664   0.158E-01    0.223E-01
DAV:   2    -0.468382252508E+03   -0.10829E-04   -0.95988E-05  8528   0.774E-02    0.233E-01
DAV:   3    -0.468382294558E+03   -0.42050E-04   -0.15809E-05  5424   0.132E-01    0.433E-01
DAV:   4    -0.468382221831E+03    0.72727E-04   -0.22027E-05  6096   0.229E-01    0.339E-02
DAV:   5    -0.468382220710E+03    0.11210E-05   -0.71643E-06  5248   0.388E-02
   1 F= -.46838222E+03 E0= -.46838222E+03  d E =-.651764E-26
  in kB      16.97383    16.74650    16.51277    -0.30398    -0.27985     0.39058
  external pressure =       16.74 kB  Pullay stress =        0.00 kB

P3 at 2 GPa, as DFT relaxed it:
P1; a 4.534, b 10.542, c 11.550, α 113.3, β 98.4, γ 90.1
Ge 0.745 0.665 0.353
Ge 0.006 0.944 0.252
Bi 0.395 0.636 0.020
Bi 0.588 0.291 0.336
Bi 0.306 0.960 0.591
Sb 0.305 0.367 0.653
Sb 0.500 0.242 0.006
Sb 0.850 0.792 0.796
F 0.165 0.499 0.799
F 0.922 0.355 0.557
F 0.172 0.211 0.682
F 0.621 0.534 0.402
F 0.506 0.596 0.198
F 0.762 0.011 0.586
F 0.982 0.758 0.503
F 0.838 0.813 0.303
F 0.028 0.571 0.284
F 0.660 0.372 0.760
F 0.425 0.229 0.505
F 0.440 0.492 0.591
F 0.233 0.993 0.408
F 0.389 0.354 0.171
F 0.014 0.649 0.675
F 0.755 0.069 0.329
F 0.626 0.664 0.832
F 0.320 0.379 0.951
F 0.200 0.066 0.216
F 0.576 0.136 0.838
F 0.159 0.798 0.931
F 0.277 0.820 0.190
F 0.082 0.922 0.764
F 0.849 0.355 0.049
F 0.935 0.598 0.025
F 0.055 0.329 0.336
F 0.453 0.771 0.418
F 0.665 0.935 0.909
F 0.753 0.867 0.109
F 0.682 0.152 0.113
F 0.542 0.792 0.662
F 0.150 0.132 0.971
Ge has 6 F at 1.71–1.93 Å; Bi has 7 or 8 F at 2.14–2.54 Å; Sb has 6 F at 1.86–1.95 Å.

VASP's OSZICAR for P3 at 2 GPa, and the stress from its OUTCAR, to which the script adds a correction for the finite basis (the Pulay stress):
       N       E                     dE             d eps       ncg     rms          rms(c)
DAV:   1    -0.468203934853E+03   -0.46820E+03   -0.64879E+00 17504   0.362E+01    0.291E+00
DAV:   2    -0.468235255161E+03   -0.31320E-01   -0.18429E+00 18688   0.191E+01    0.384E+00
DAV:   3    -0.468299665973E+03   -0.64411E-01   -0.67199E-01 20184   0.550E+00    0.247E+00
DAV:   4    -0.468305306369E+03   -0.56404E-02   -0.97487E-02 19344   0.334E+00    0.254E+00
DAV:   5    -0.468308698775E+03   -0.33924E-02   -0.37472E-02 19992   0.205E+00    0.738E-01
DAV:   6    -0.468308395660E+03    0.30312E-03   -0.16747E-02 18504   0.264E+00    0.705E-01
DAV:   7    -0.468309434481E+03   -0.10388E-02   -0.11394E-02 19904   0.656E-01    0.399E-01
DAV:   8    -0.468309643818E+03   -0.20934E-03   -0.19615E-03 20168   0.350E-01    0.429E-01
DAV:   9    -0.468309638843E+03    0.49748E-05   -0.39748E-04 14432   0.280E-01    0.356E-01
DAV:  10    -0.468309488322E+03    0.15052E-03   -0.18419E-04 14680   0.305E-01    0.263E-01
DAV:  11    -0.468309467945E+03    0.20376E-04   -0.66974E-05  9960   0.120E-01    0.216E-01
DAV:  12    -0.468309466283E+03    0.16623E-05   -0.43784E-05  9456   0.723E-02
   1 F= -.46830947E+03 E0= -.46830947E+03  d E =-.763979E-28
  in kB      12.24870    12.08167    11.97893     0.02873    -0.03705     0.07112
  external pressure =       12.10 kB  Pullay stress =        0.00 kB

GeBiF7 at 2 GPa, as DFT relaxed it:
P-1; a 5.399, b 5.418, c 7.907, α 82.5, β 86.0, γ 88.7
Ge 2i 0.293 0.793 0.792
Bi 2i 0.817 0.335 0.685
F 2i 0.645 0.250 0.431
F 2i 0.227 0.827 0.011
F 2i 0.579 0.631 0.837
F 2i 0.129 0.497 0.823
F 2i 0.144 0.312 0.499
F 2i 0.557 0.914 0.246
F 2i 0.000 0.058 0.258
Ge has 6 F at 1.77–1.83 Å; Bi has 8 F at 2.23–2.45 Å.

VASP's OSZICAR for GeBiF7 at 2 GPa, and the stress from its OUTCAR, to which the script adds a correction for the finite basis (the Pulay stress):
       N       E                     dE             d eps       ncg     rms          rms(c)
DAV:   1    -0.229870758941E+03   -0.22987E+03   -0.29237E+00  7712   0.232E+01    0.142E+00
DAV:   2    -0.229887986561E+03   -0.17228E-01   -0.63044E-01  9320   0.112E+01    0.312E+00
DAV:   3    -0.229893674802E+03   -0.56882E-02   -0.44340E-02  8488   0.151E+00    0.321E+00
DAV:   4    -0.229896333118E+03   -0.26583E-02   -0.63441E-03  8736   0.199E+00    0.227E+00
DAV:   5    -0.229892984168E+03    0.33489E-02   -0.24222E-02  8272   0.242E+00    0.249E+00
DAV:   6    -0.229891294460E+03    0.16897E-02   -0.60180E-03  9824   0.184E+00    0.160E+00
DAV:   7    -0.229891425358E+03   -0.13090E-03   -0.14875E-03  9272   0.419E-01    0.182E+00
DAV:   8    -0.229891343286E+03    0.82072E-04   -0.28179E-03  8320   0.146E+00    0.642E-01
DAV:   9    -0.229891495495E+03   -0.15221E-03   -0.13255E-03  9728   0.650E-01    0.146E-01
DAV:  10    -0.229891518034E+03   -0.22540E-04   -0.24373E-04  9104   0.177E-01    0.130E-01
DAV:  11    -0.229891515662E+03    0.23726E-05   -0.13934E-05  4736   0.501E-02
   1 F= -.22989152E+03 E0= -.22989152E+03  d E =-.180337E-35
  in kB      11.77195    11.69007    11.41699    -0.18428     0.04459    -0.09092
  external pressure =       11.63 kB  Pullay stress =        0.00 kB

BiSbF8 at 2 GPa, as DFT relaxed it:
P21212; a 4.877, b 4.955, c 10.916, α 90.0, β 90.0, γ 90.0
Bi 2a 0.500 0.500 0.109
Sb 2a 0.000 0.000 0.331
F 4c 0.235 0.842 0.444
F 4c 0.783 0.684 0.306
F 4c 0.356 0.762 0.960
F 4c 0.762 0.141 0.204
Bi has 6 F at 2.20–2.42 Å; Sb has 6 F at 1.86–1.94 Å.

VASP's OSZICAR for BiSbF8 at 2 GPa, and the stress from its OUTCAR, to which the script adds a correction for the finite basis (the Pulay stress):
       N       E                     dE             d eps       ncg     rms          rms(c)
DAV:   1    -0.262486913302E+03   -0.26249E+03   -0.28461E+00  7776   0.453E+01    0.303E+00
DAV:   2    -0.262362713098E+03    0.12420E+00   -0.62856E-01  8280   0.228E+01    0.973E-01
DAV:   3    -0.262360405185E+03    0.23079E-02   -0.14252E-01  8352   0.775E+00    0.774E-01
DAV:   4    -0.262361774575E+03   -0.13694E-02   -0.22414E-02  8048   0.116E+00    0.970E-01
DAV:   5    -0.262363728162E+03   -0.19536E-02   -0.62455E-03  8352   0.277E+00    0.419E-01
DAV:   6    -0.262360813401E+03    0.29148E-02   -0.10194E-02  7832   0.262E+00    0.521E-01
DAV:   7    -0.262360999331E+03   -0.18593E-03   -0.16505E-03  8040   0.276E-01    0.386E-01
DAV:   8    -0.262360997701E+03    0.16300E-05   -0.75821E-05  6232   0.132E-01    0.315E-01
DAV:   9    -0.262361102245E+03   -0.10454E-03   -0.49460E-04  7320   0.307E-01    0.140E-01
DAV:  10    -0.262361067326E+03    0.34918E-04   -0.64279E-05  6496   0.116E-01    0.142E-01
DAV:  11    -0.262361058809E+03    0.85173E-05   -0.24289E-05  4064   0.570E-02    0.123E-01
DAV:  12    -0.262361029678E+03    0.29131E-04   -0.10256E-04  6104   0.160E-01    0.238E-02
DAV:  13    -0.262361028597E+03    0.10815E-05   -0.18313E-05  4144   0.469E-02
   1 F= -.26236103E+03 E0= -.26236103E+03  d E =-.747461E-68
  in kB      15.51955    15.44102    15.53928     0.00000     0.00000     0.00000
  external pressure =       15.50 kB  Pullay stress =        0.00 kB

SbF5 at 2 GPa, as DFT relaxed it:
C2/m; a 9.135, b 13.742, c 4.756, α 90.0, β 99.7, γ 90.0
Sb 4i 0.764 0.000 0.246
Sb 4h 0.500 0.210 0.500
F 4i 0.629 0.000 0.907
F 8j 0.620 0.096 0.380
F 8j 0.874 0.103 0.143
F 4i 0.141 0.000 0.377
F 8j 0.619 0.193 0.853
F 8j 0.628 0.295 0.362
Sb has 6 F at 1.85–2.05 Å.

VASP's OSZICAR for SbF5 at 2 GPa, and the stress from its OUTCAR, to which the script adds a correction for the finite basis (the Pulay stress):
       N       E                     dE             d eps       ncg     rms          rms(c)
DAV:   1    -0.215585806782E+03   -0.21559E+03   -0.43266E+00  8048   0.516E+01    0.389E+00
DAV:   2    -0.215426388954E+03    0.15942E+00   -0.69987E-01  8320   0.268E+01    0.102E+00
DAV:   3    -0.215427111712E+03   -0.72276E-03   -0.15584E-01  8320   0.766E+00    0.901E-01
DAV:   4    -0.215429251245E+03   -0.21395E-02   -0.20356E-02  8272   0.134E+00    0.116E+00
DAV:   5    -0.215432212665E+03   -0.29614E-02   -0.58130E-03  7920   0.329E+00    0.460E-01
DAV:   6    -0.215429622668E+03    0.25900E-02   -0.13481E-02  7800   0.355E+00    0.830E-01
DAV:   7    -0.215429603498E+03    0.19170E-04   -0.11773E-03  8304   0.348E-01    0.620E-01
DAV:   8    -0.215429598476E+03    0.50227E-05   -0.92888E-05  6408   0.112E-01    0.422E-01
DAV:   9    -0.215429662527E+03   -0.64052E-04   -0.19059E-04  7312   0.208E-01    0.746E-02
DAV:  10    -0.215429675626E+03   -0.13098E-04   -0.48098E-06  3328   0.519E-02    0.922E-02
DAV:  11    -0.215429669565E+03    0.60612E-05   -0.79863E-06  3328   0.941E-02
   1 F= -.21542967E+03 E0= -.21542967E+03  d E =-.524510E-34
  in kB      12.99025    13.37651    13.27406     0.00000     0.00000    -0.08949
  external pressure =       13.21 kB  Pullay stress =        0.00 kB
